# The study of a defect in HSE06 for S58: Si3SnHgSe9

Its self-consistent runs, the preliminary ones and those for corrections included. Energies and band edges depend on the cutoff and k-points, and different programs and functionals share no zero. A gap that is reported also takes in k-points off these meshes
| Program | Functional | Cutoff (eV) | Cell | Å³/atom | k-points | Energy (eV) | Band edges on its mesh (eV) | Pressure (GPa) | Largest force (eV/Å) |
| --- | --- | --- | --- | --- | --- | --- | --- | --- | --- |
| Our DFT code | r2scan+rvv10 | 500 | Hg2Sn2Si6Se18 | 27.254 | 10 | −142148.78457 | 5.9156 7.4682 | −0.067 | 0.0352 |
| Our DFT code | r2scan+rvv10 | 500 | Hg2Sn2Si6Se18 | 27.185 | 10 | −142148.78661 | 5.9335 7.5111 | −0.000 | 0.0024 |
| Our DFT code | r2scan+rvv10 | 500 | Hg2Sn2Si6Se18 | 27.185 | 32 | −142148.79029 | 5.9332 7.5110 | 0.000 | 0.0043 |
| Our DFT code | r2scan (the frozen core as stored) | 500 | Hg2Sn2Si6Se18 | 27.185 | 10 | −142185.69210 | 5.9460 7.5390 | 0.703 | 0.0723 |
| Our DFT code | r2scan (the frozen core as stored) | 500 | Hg2Sn2Si6Se18 | 27.185 | 32 | −142185.69562 | 5.9457 7.5390 | 0.703 | 0.0712 |
| Our DFT code | r2scan (the frozen core as stored) | 500 | Hg2Sn2Si6Se18 | 27.185 | 32 | −142185.69562 | 5.9457 7.5390 |  |  |
| Our DFT code | hse06 (the frozen core as stored) | 500 | Hg2Sn2Si6Se18 | 27.185 | 5 | −141988.75886 | 5.6565 7.7462 |  |  |
| Our DFT code | r2scan (the frozen core as stored) | 500 | Hg2Sn2Si6Se18 | 27.185 | 16 | −142185.69507 | 5.9457 7.5390 | 0.703 | 0.0713 |
| VASP | r2scan | 330 | Hg2Sn2Si6Se18 | 27.185 | 16 | −470.31974 |  | 0.652 | 0.0686 |
| VASP | r2scan+rvv10 | 330 | Hg2Sn2Si6Se18 | 27.185 | 16 | −465.55036 |  | 0.024 | 0.0583 |
| Our DFT code | r2scan | 500 | Hg2Sn2Si6Se18 | 27.185 | 10 | −142185.68903 | 5.9495 7.5449 | 0.746 | 0.0586 |
| Our DFT code | r2scan | 500 | Hg2Sn2Si6Se18 | 27.185 | 32 | −142185.69254 | 5.9491 7.5449 | 0.747 | 0.0564 |
| Our DFT code | r2scan | 500 | Hg2Sn2Si6Se18 | 27.185 | 10 | −142185.68903 | 5.9495 7.5449 |  |  |
| Our DFT code | r2scan | 500 | Hg2Sn2Si6Se18 | 27.185 | 14 | −142185.69087 | 5.9493 7.5449 |  |  |

Its other runs
| Program | Run | Functional | Cutoff or basis | Atoms | k-mesh | Charge | Energy (eV) | Levels round the gap (eV) |
| --- | --- | --- | --- | --- | --- | --- | --- | --- |
| VASP | supercell | pbesol | 300 eV | 84 | one point |  | −368.04528 | 2.016 2.108 3.742 3.750 |
| VASP | supercell | pbesol | 300 eV | 84 | one point | +1 | −368.64357 | 2.059 2.160 3.285 3.617 |
| VASP | supercell | pbesol | 300 eV | 84 | one point | +1 | −369.30673 | 1.984 2.018 3.749 3.772 |
| VASP | supercell | pbesol | 300 eV | 84 | one point | +1 | −368.36955 | 1.990 2.073 3.661 3.733 |
| VASP | supercell | pbesol | 300 eV | 84 | one point | -1 | −362.45974 | 2.176 2.983 3.653 3.733 |
| VASP | supercell | pbesol | 300 eV | 84 | one point | -1 | −362.50139 | 2.168 2.922 3.679 3.749 |
| VASP | supercell | pbesol | 300 eV | 84 | one point | -1 | −362.47884 | 2.199 2.958 3.647 3.721 |
| VASP | supercell | pbesol | 300 eV | 84 | one point | -1 | −362.49693 | 2.169 2.951 3.682 3.751 |
| VASP | supercell | pbesol | 300 eV | 84 | one point | -1 | −362.46012 | 2.177 2.984 3.659 3.739 |
| VASP | supercell | pbesol | 300 eV | 84 | one point |  | −365.70883 | 2.083 3.417 3.730 3.780; 2.037 2.099 3.554 3.736 |
| VASP | supercell | pbesol | 300 eV | 84 | one point |  | −365.72036 | 2.052 3.329 3.749 3.778; 2.022 2.065 3.476 3.755 |
| VASP | supercell | pbesol | 300 eV | 84 | one point |  | −365.70914 | 2.084 3.400 3.728 3.782; 2.038 2.100 3.538 3.733 |
| VASP | supercell | r2scan+rvv10 | 330 eV | 84 | one point |  | −1396.53045 | 2.011 2.132 4.073 4.075 |
| VASP | supercell | r2scan+rvv10 | 330 eV | 84 | one point | +1 | −1398.83974 | 1.965 2.025 4.075 4.105 |
| VASP | supercell | r2scan+rvv10 | 330 eV | 84 | one point | -1 | −1391.49927 | 2.185 3.154 3.994 4.072 |
| VASP | supercell | r2scan+rvv10 | 330 eV | 84 | one point |  | −1395.00374 | 2.062 3.521 4.084 4.109; 2.028 2.078 3.850 4.096 |
| VASP | supercell | pbesol | 300 eV | 84 | one point |  | −368.04562 | 2.022 2.109 3.730 3.739 |
| VASP | supercell | hse06 | 330 eV | 84 | one point | +1 | −418.55876 | 1.613 1.682 4.359 4.383 |
| VASP | supercell | hse06 | 330 eV | 84 | one point |  | −417.28570 | 1.696 1.802 4.343 4.347 |
| VASP | supercell | hse06 | 330 eV | 84 | one point |  | −414.58551 | 1.706 3.434 4.362 4.396; 1.685 1.726 4.092 4.376 |
| VASP | supercell | hse06 | 330 eV | 84 | one point | -1 | −411.04160 | 1.846 3.019 4.263 4.349 |
